# Phonons of Tl3CoCl5 in DFT: CsRbTlCoCl6

Calculated with VASP (r²SCAN+rVV10) and phonopy.

## The displacements

| Run | Atom | Displacement (Å) | Energy above the undisplaced cell (meV) | Restoring force over displacement (eV/Å²) | Electronic steps |
| --- | --- | --- | --- | --- | --- |
| 1 | Cl 1 | −0.0055 0.0166 −0.0097 | 0.38 | 1.929 | 26 |
| 2 | Cl 6 | −0.0055 0.0166 −0.0097 | 0.41 | 1.929 | 25 |
| 3 | Cl 11 | 0.0000 −0.0000 −0.0200 | 0.90 | 4.082 | 28 |
| 4 | Cl 11 | −0.0055 0.0166 −0.0097 | 0.08 | 1.195 | 34 |
| 5 | Cl 11 | 0.0166 0.0055 0.0097 | 1.39 | 7.531 | 30 |
| 6 | Cl 16 | 0.0000 −0.0000 −0.0200 | 0.81 | 4.253 | 28 |
| 7 | Cl 16 | −0.0055 0.0166 −0.0097 | 0.56 | 3.936 | 30 |
| 8 | Cl 16 | 0.0166 0.0055 0.0097 | 0.37 | 2.325 | 34 |
| 9 | Co 51 | −0.0055 0.0166 −0.0097 | 1.92 | 9.542 | 30 |
| 10 | Co 51 | 0.0166 0.0055 0.0097 | 1.82 | 9.464 | 30 |
| 11 | Tl 61 | −0.0055 0.0166 −0.0097 | 0.18 | 1.135 | 34 |
| 12 | Tl 66 | −0.0055 0.0166 −0.0097 | 0.23 | 1.100 | 27 |
| 13 | Tl 71 | 0.0000 −0.0000 −0.0200 | 0.36 | 1.681 | 28 |
| 14 | Tl 71 | −0.0055 0.0166 −0.0097 | 0.32 | 1.634 | 30 |
| 15 | Tl 71 | 0.0166 0.0055 0.0097 | 0.52 | 1.943 | 30 |
| 16 | Cl 1 | 0.0055 −0.0166 0.0097 | 0.42 | 1.930 | 34 |
| 17 | Cl 6 | 0.0055 −0.0166 0.0097 | 0.41 | 1.935 | 28 |
| 18 | Cl 11 | −0.0000 0.0000 0.0200 | 0.80 | 4.181 | 29 |
| 19 | Cl 11 | 0.0055 −0.0166 0.0097 | 0.40 | 1.153 | 31 |
| 20 | Cl 11 | −0.0166 −0.0055 −0.0097 | 1.56 | 7.123 | 32 |
| 21 | Cl 16 | −0.0000 0.0000 0.0200 | 0.91 | 4.184 | 25 |
| 22 | Cl 16 | 0.0055 −0.0166 0.0097 | 1.00 | 3.776 | 33 |
| 23 | Cl 16 | −0.0166 −0.0055 −0.0097 | 0.58 | 2.317 | 30 |
| 24 | Co 51 | 0.0055 −0.0166 0.0097 | 1.78 | 9.195 | 33 |
| 25 | Co 51 | −0.0166 −0.0055 −0.0097 | 1.82 | 8.892 | 31 |
| 26 | Tl 61 | 0.0055 −0.0166 0.0097 | 0.30 | 1.093 | 30 |
| 27 | Tl 66 | 0.0055 −0.0166 0.0097 | 0.25 | 1.124 | 30 |
| 28 | Tl 71 | −0.0000 0.0000 0.0200 | 0.36 | 1.680 | 30 |
| 29 | Tl 71 | 0.0055 −0.0166 0.0097 | 0.36 | 1.642 | 34 |
| 30 | Tl 71 | −0.0166 −0.0055 −0.0097 | 0.31 | 1.944 | 24 |

## The run that the report quotes

```
DAV:  24    -0.210988678900E+04    0.25044E-04   -0.10952E-03  4224   0.284E-01    0.620E-02
DAV:  25    -0.210988682174E+04   -0.32742E-04   -0.47930E-04  4264   0.112E-01    0.431E-02
DAV:  26    -0.210988681675E+04    0.49857E-05   -0.53952E-05  3528   0.427E-02    0.348E-02
DAV:  27    -0.210988680238E+04    0.14371E-04   -0.41074E-05  2832   0.115E-01    0.164E-02
DAV:  28    -0.210988680912E+04   -0.67321E-05   -0.55960E-05  3480   0.645E-02    0.145E-02
DAV:  29    -0.210988681198E+04   -0.28670E-05   -0.35204E-05  2976   0.361E-02    0.113E-02
DAV:  30    -0.210988681223E+04   -0.24553E-06   -0.32559E-06  1752   0.317E-02
   1 F= -.21098868E+04 E0= -.21098868E+04  d E =-.234910E-32  mag=    29.9998
```

```
  FREE ENERGIE OF THE ION-ELECTRON SYSTEM (eV)
  ---------------------------------------------------
  free  energy   TOTEN  =     -2109.88681223 eV

  energy  without entropy=    -2109.88681223  energy(sigma->0) =    -2109.88681223
 POSITION                                       TOTAL-FORCE (eV/Angst)
 -----------------------------------------------------------------------------------
      4.12075     12.36225    -14.57519        -0.000959      0.000687     -0.003214
      4.12075      4.12075     -0.15173         0.000550     -0.000030     -0.002464
     -0.00000      8.24150     -7.36346         0.000197      0.000584     -0.002781
      0.00000     -0.00000     -7.36346        -0.001229     -0.001695     -0.001523
      8.24150      8.24150     -7.36346        -0.000684      0.000999     -0.003210
      8.24149      8.24150     -0.15173         0.000518     -0.001165      0.000068
      4.12075     12.36225     -7.36346         0.001985      0.001208      0.000971
      4.12075      4.12075     -7.36346         0.000187     -0.000135     -0.001004
     -0.00000      8.24150    -14.57519        -0.001454      0.000886     -0.001392
      0.00000     -0.00000     -0.15172        -0.000423      0.000565     -0.001787
      2.85299      6.97374     -4.98341         0.000707      0.010966      0.001577
     -1.26776     11.09449    -12.19514        -0.001099      0.009885      0.001535
     11.09449      6.97374     -4.98341        -0.000020      0.010031      0.001436
      6.97374     11.09449    -12.19514         0.001181      0.010814      0.002284
      6.97374      2.85299      2.22832         0.002043      0.010986      0.001896
      6.98467     11.10542     -2.24065         0.039924      0.056189     -0.046211
      6.98467      2.86392     -2.24065         0.003562      0.012759      0.000031
      2.86393      6.98467     -9.45238         0.002395      0.012565     -0.001893
     -1.25682     11.10541    -16.66412         0.000721      0.011500     -0.001280
     11.10542      6.98467      4.97108         0.000927      0.011221     -0.002198
     -2.86392      9.49832     -9.45238        -0.004015     -0.009193     -0.004593
      9.49833      5.37757     -2.24065        -0.001206     -0.013510     -0.000210
      5.37758      9.49832     -9.45238        -0.000758     -0.012080     -0.000960
      1.25683     13.61907    -16.66412        -0.001228     -0.012852     -0.001981
      1.25683      5.37757     -2.24065        -0.002246     -0.012277     -0.001659
      2.86393      9.49832     -2.24065         0.012487     -0.001262     -0.002237
      2.86393      1.25682     -2.24065         0.011662     -0.003083     -0.002298
     -1.25682      5.37757     -9.45238         0.012898     -0.002971     -0.001931
      6.98468     13.61907     -9.45238         0.012318     -0.001305     -0.000254
      6.98468      5.37757     -9.45238         0.013761     -0.001557     -0.002201
      5.37758      6.98467     -2.24065        -0.012261      0.002195     -0.001063
      1.25683     11.10542     -9.45238        -0.012964      0.002548     -0.002111
      1.25683      2.86392     -9.45238        -0.012809      0.001427     -0.001226
      9.49833     11.10542     -9.45238        -0.013318      0.002059     -0.000829
      5.37758     15.22617     -2.24065        -0.010875      0.000466     -0.003554
      9.50926     11.09449     -4.98341        -0.036246      0.027977      0.022357
      5.38851     15.21524    -12.19514        -0.010213      0.000754      0.002000
      5.38851      6.97374    -12.19514        -0.009761      0.000390      0.002409
      1.26776     11.09449     -4.98341        -0.010235      0.000486      0.002220
      1.26776      2.85299     -4.98341        -0.011709     -0.000501      0.001889
      5.38851      9.50926     -4.98341        -0.000006     -0.010064      0.000789
      1.26776     13.63000    -12.19514        -0.000876     -0.011404      0.002399
      1.26776      5.38851    -12.19514        -0.000591     -0.010774      0.001492
     -2.85299      9.50925    -19.40687        -0.000717     -0.010820      0.002544
      9.50926      5.38851      2.22832         0.000193     -0.011686      0.001755
      6.97374     13.63000     -4.98341        -0.057576      0.069130     -0.068080
      6.97374      5.38851     -4.98341         0.011168     -0.000135      0.001502
      2.85299      9.50925    -12.19514         0.011201     -0.001046      0.002093
      2.85299      1.26776    -12.19514         0.010567     -0.000767      0.002157
     -1.26776      5.38851     -4.98341         0.010606     -0.000950      0.002064
      8.23597     12.37885     -3.63546         0.055587     -0.149676      0.109933
      8.24150      4.12075     -3.62577         0.000992      0.001371      0.003166
      4.12075      8.24150    -10.83750         0.000404     -0.000563      0.003602
      0.00000     12.36225    -18.04924        -0.000152     -0.000176      0.004018
      0.00000      4.12075     -3.62577        -0.001060      0.001348      0.004338
      4.12075      8.24150     -3.62577         0.001245      0.000710      0.004411
      0.00000     12.36225    -10.83750         0.000247     -0.000490      0.004839
      0.00000      4.12075    -10.83750        -0.001976      0.001312      0.005008
      8.24150     12.36225    -10.83750         0.000340     -0.001138      0.002902
      8.24150      4.12075      3.58596        -0.000394      0.001325      0.004560
      8.24150      8.24149     -3.42408        -0.000545      0.006113     -0.004740
      4.12075     12.36224    -10.63581        -0.000882     -0.000512     -0.006194
      4.12075      4.12074    -10.63581        -0.000480      0.000303     -0.005129
      0.00000      8.24149     -3.42408         0.000288     -0.000220     -0.005270
      0.00000     -0.00000     -3.42408         0.002947      0.006625     -0.001877
      4.12075     12.36224     -3.42408        -0.001846     -0.004134      0.004000
      4.12075      4.12075     -3.42408        -0.000078     -0.000296     -0.000358
      0.00000      8.24149    -10.63581        -0.001295     -0.000624     -0.000892
      0.00000     -0.00000    -10.63582         0.000087      0.000295     -0.001151
      8.24150      8.24149    -10.63581        -0.000207      0.000397     -0.000565
      6.95148     11.07223     -7.20160        -0.005180     -0.006391     -0.002510
      6.95148      2.83073     -7.20160        -0.007352     -0.001024      0.001090
      2.83073      6.95148    -14.41333        -0.006557      0.000005      0.000145
     -1.29002     11.07223     -7.20160        -0.006290      0.000163     -0.000231
     11.07223      6.95148      0.01013        -0.007519      0.001448     -0.000410
      5.41077      6.95148     -7.20160         0.000303     -0.006592      0.000451
      1.29002     11.07223    -14.41333         0.000943     -0.006767      0.000651
      1.29002      2.83073    -14.41333         0.000489     -0.006705     -0.000122
      9.53152     11.07223      0.01013        -0.003008     -0.007284     -0.004317
      5.41077     15.19298     -7.20160        -0.003402     -0.002733     -0.006526
     -1.29002      5.41077    -14.41333        -0.001410      0.008107      0.002292
      6.95148     13.65227      0.01013        -0.000180      0.003014     -0.000787
      6.95148      5.41077      0.01013        -0.000929      0.008317     -0.000341
      2.83073      9.53152     -7.20160        -0.001051      0.006316     -0.000389
      2.83073      1.29002     -7.20160         0.000553      0.007254      0.000553
      9.53152      5.41077     -7.20160         0.006770      0.000792      0.000812
      5.41077      9.53152      0.01013         0.009064      0.002372     -0.003488
      1.29002     13.65227     -7.20160         0.005856      0.000240     -0.000672
      1.29002      5.41077     -7.20160         0.006141      0.000654     -0.000245
     -2.83073      9.53152    -14.41333         0.013254     -0.001173     -0.003875
 -----------------------------------------------------------------------------------
    total drift:                               -0.003119      0.002407      0.011441
```

## Frequencies at the wave vectors that the supercell holds, in THz

(0.400, 0.200, −0.400): 0.51 0.63 0.75 0.80 0.82 0.96 1.01 1.07 1.10 1.10 1.17 1.22 1.25 1.26 1.49 1.51 1.62 1.70 1.79 1.83 1.92 1.95 2.02 2.08 2.13 2.26 2.33 2.36 2.47 2.62 2.73 2.78 2.99 3.02 3.25 3.37 3.41 3.45 3.72 3.86 3.99 4.17 4.31 4.41 4.52 4.77 8.51 8.58 8.99 9.03 9.20 9.26 9.43 9.68

Further known sources of error: the phonons' missing dipole–dipole term.
